# The study of a defect for S134: LiPa2Cr6CuO24

Its self-consistent runs, the preliminary ones and those for corrections included. Energies and band edges depend on the cutoff and k-points, and different programs and functionals share no zero. A gap that is reported also takes in k-points off these meshes
| Program | Functional | Cutoff (eV) | Cell | Å³/atom | k-points | Energy (eV) | Band edges on its mesh (eV) | Pressure (GPa) | Largest force (eV/Å) |
| --- | --- | --- | --- | --- | --- | --- | --- | --- | --- |
| Our DFT code | r2scan+rvv10 | 500 | Li1Cu1Cr6Pa2O24 | 13.186 | 14 | −68084.57163 | 6.1695 6.8766 | −0.114 | 0.0645 |
| Our DFT code | r2scan+rvv10 | 500 | Li1Cu1Cr6Pa2O24 | 13.194 | 23 | −68084.57352 | 6.1719 6.8744 | 0.001 | 0.0071 |
| Our DFT code | r2scan+rvv10 | 500 | Li1Cu1Cr6Pa2O24 | 13.194 | 52 | −68084.57356 | 6.1796 6.8694 | 0.001 | 0.0071 |
| Our DFT code | r2scan+rvv10 | 500 | Li1Cu1Cr6Pa2O24 | 13.194 | 50 | −68084.57362 | 6.1710 6.8694 | 0.001 | 0.0071 |
| Our DFT code | r2scan (the frozen core as stored) | 500 | Li1Cu1Cr6Pa2O24 | 13.194 | 14 | −68104.86591 | 6.1786 6.8822 | 1.003 | 0.0647 |
| Our DFT code | r2scan (the frozen core as stored) | 500 | Li1Cu1Cr6Pa2O24 | 13.194 | 50 | −68104.86599 | 6.1819 6.8819 | 1.003 | 0.0647 |
| Our DFT code | r2scan (the frozen core as stored) | 500 | Li1Cu1Cr6Pa2O24 | 13.194 | 50 | −68104.86599 | 6.1819 6.8819 |  |  |
| Our DFT code | hse06 (the frozen core as stored) | 500 | Li1Cu1Cr6Pa2O24 | 13.194 | 10 | −68000.86735 | 5.8408 7.2491 |  |  |
| Our DFT code | r2scan (the frozen core as stored) | 500 | Li1Cu1Cr6Pa2O24 | 13.194 | 23 | −68104.86589 | 6.1828 6.8872 | 1.004 | 0.0647 |
| VASP | r2scan | 420 | Li1Cu1Cr6Pa2O24 | 13.194 | 23 | −475.36377 |  | −1.586 | 0.2075 |
| VASP | r2scan+rvv10 | 420 | Li1Cu1Cr6Pa2O24 | 13.194 | 23 | −467.40699 |  | −2.562 | 0.2610 |
| Our DFT code | r2scan | 500 | Li1Cu1Cr6Pa2O24 | 13.194 | 14 | −68104.83245 | 6.1790 6.8819 | 1.029 | 0.0580 |
| Our DFT code | r2scan | 500 | Li1Cu1Cr6Pa2O24 | 13.194 | 50 | −68104.83253 | 6.1823 6.8814 | 1.029 | 0.0580 |
| Our DFT code | r2scan | 500 | Li1Cu1Cr6Pa2O24 | 13.194 | 31 | −68104.83243 | 6.1755 6.8869 |  |  |
| Our DFT code | r2scan | 500 | Li1Cu1Cr6Pa2O24 | 13.194 | 50 | −68104.83253 | 6.1823 6.8814 |  |  |
| VASP | r2scan+rvv10 (spin) | 420 | Cr2 | 12.979 | 85 | −29.51491 |  | −3.070 | 0.0000 |
| VASP | r2scan+rvv10 | 420 | Cu1 | 11.438 | 145 | −10.53634 |  | −1.909 | 0.0000 |
| VASP | r2scan+rvv10 | 420 | Li1 | 21.007 | 104 | −2.31585 |  | 0.018 | 0.0000 |
| VASP | r2scan+rvv10 | 420 | Pa1 | 24.426 | 196 | −76.69117 |  | −0.413 | 0.0000 |
| Our DFT code | r2scan+rvv10 (spin) | 500 | Cr2O4 | 9.446 | 26 | −9039.81659 |  | −3.268 | 0.5787 |
| Our DFT code | r2scan+rvv10 (spin) | 500 | Cr2O4 | 9.347 | 36 | −9039.86204 |  | 0.037 | 0.0125 |
| Our DFT code | r2scan+rvv10 | 420 | Cr2O4 | 9.347 | 42 | −9037.42342 |  | −9.411 | 0.5069 |
| Our DFT code | r2scan+rvv10 (spin) | 420 | Cr2O4 | 9.347 | 42 | −9039.83802 |  | 0.040 | 0.0399 |
| Our DFT code | r2scan+rvv10 (spin) | 420 | Cr2O4 | 9.347 | 63 | −9039.39805 |  | −0.403 | 0.0231 |
| Our DFT code | r2scan+rvv10 (spin) | 420 | Cr4O8 | 9.347 | 38 | −18079.00005 |  | −0.263 | 0.5606 |
| Our DFT code | r2scan+rvv10 (spin) | 420 | Cr2O4 | 9.347 | 54 | −9039.84009 |  | 0.039 | 0.0336 |
| Our DFT code | r2scan+rvv10 (spin) | 420 | Cr4O8 | 9.347 | 39 | −18079.05853 |  | −0.223 | 0.1682 |
| Our DFT code | r2scan+rvv10 (spin) | 420 | Cr2O4 | 9.347 | 45 | −9039.83866 |  | 0.069 | 0.0128 |
| Our DFT code | r2scan+rvv10 (spin) | 420 | Cr4O8 | 9.347 | 24 | −18078.98517 |  | −0.253 | 0.5502 |
| Our DFT code | r2scan+rvv10 (spin) | 420 | Cr2O4 | 10.666 | 42 | −9039.11557 |  | −25.735 | 0.3150 |
| Our DFT code | r2scan+rvv10 (spin) | 420 | Cr2O4 | 10.666 | 63 | −9038.64891 |  | −26.400 | 0.4350 |
| Our DFT code | r2scan+rvv10 (spin) | 420 | Cr4O8 | 10.666 | 24 | −18077.50339 |  | −26.227 | 0.5691 |
| Our DFT code | r2scan+rvv10 (spin) | 500 | Cr4O8 | 9.320 | 24 | −18079.15155 |  | 0.095 | 0.0088 |
| Our DFT code | r2scan+rvv10 (spin) | 500 | Cr2O4 | 9.347 | 165 | −9039.86633 |  | 0.019 | 0.0233 |
| Our DFT code | r2scan+rvv10 (spin) | 500 | Cr4O8 | 9.320 | 90 | −18079.15035 |  | 0.115 | 0.0124 |
| Our DFT code | r2scan+rvv10 (spin) | 500 | Pa2O5 | 13.580 | 14 | −30163.68778 | 10.5243 13.8356 | −1.418 | 0.0323 |
| Our DFT code | r2scan+rvv10 | 500 | Pa2O5 | 13.496 | 10 | −30163.69037 | 10.6264 13.9624 | −0.010 | 0.0127 |
| Our DFT code | r2scan+rvv10 | 500 | Pa2O5 | 13.496 | 50 | −30163.69050 | 10.6612 13.9623 | −0.010 | 0.0129 |
| Our DFT code | r2scan+rvv10 (spin) | 500 | Cr2Cu2O8 | 11.701 | 18 | −24566.91464 | 6.5444 7.1129 | −2.826 | 0.4560 |
| Our DFT code | r2scan+rvv10 (spin) | 500 | Cr2Cu2O8 | 11.374 | 18 | −24566.96051 | 7.0445 7.5275 | −0.023 | 0.0145 |
| Our DFT code | r2scan+rvv10 (spin) | 500 | Cr2Cu2O8 | 11.374 | 76 | −24566.96043 | 7.0903 7.5275 | −0.023 | 0.0145 |
| Our DFT code | r2scan+rvv10 | 420 | Cr2Cu2O8 | 11.374 | 24 | −24566.22993 |  | 0.390 | 0.4496 |
| Our DFT code | r2scan+rvv10 (spin) | 420 | Cr2Cu2O8 | 11.374 | 24 | −24566.90532 | 7.0921 7.5343 | 0.014 | 0.0110 |
| Our DFT code | r2scan+rvv10 (spin) | 420 | Cr2Cu2O8 | 11.374 | 30 | −24566.90867 | 6.9008 7.5370 | 0.123 | 0.0874 |
| Our DFT code | r2scan+rvv10 (spin) | 420 | Cr4Cu4O16 | 11.374 | 16 | −49133.81444 | 6.8760 7.6041 | 0.113 | 0.0878 |
| Our DFT code | r2scan+rvv10 (spin) | 420 | Cr2Cu2O8 | 12.979 | 32 | −24565.59922 | 5.1279 5.5046 | −19.305 | 2.9692 |
| Our DFT code | r2scan+rvv10 (spin) | 420 | Cr2Cu2O8 | 12.979 | 42 | −24565.61219 | 4.9426 5.5126 | −19.256 | 2.9832 |
| Our DFT code | r2scan+rvv10 (spin) | 420 | Cr2Cu2O8 | 12.979 | 32 | −24565.59922 | 5.1274 5.5040 | −19.305 | 2.9696 |
| Our DFT code | r2scan+rvv10 (spin) | 500 | Cr2Cu2O8 | 11.374 | 86 | −24566.96380 | 6.8988 7.5223 | 0.087 | 0.0825 |
| Our DFT code | r2scan+rvv10 (spin) | 500 | Li1Cr3O8 | 11.576 | 21 | −14900.56375 | 5.4629 6.6343 | −2.610 | 0.5922 |
| Our DFT code | r2scan+rvv10 (spin) | 500 | Li1Cr3O8 | 11.370 | 17 | −14900.58428 | 5.7093 6.8876 | 0.039 | 0.0248 |
| Our DFT code | r2scan+rvv10 | 420 | Li1Cr3O8 | 11.370 | 17 | −14898.44066 |  | −2.000 | 1.4953 |
| Our DFT code | r2scan+rvv10 (spin) | 420 | Li1Cr3O8 | 11.370 | 17 | −14900.53541 | 5.7100 6.8883 | 0.080 | 0.0242 |
| Our DFT code | r2scan+rvv10 (spin) | 420 | Li2Cr6O16 | 11.370 | 9 | −29801.04931 | 5.6507 6.9047 | 0.057 | 0.0666 |
| Our DFT code | r2scan+rvv10 (spin) | 420 | Li1Cr3O8 | 11.370 | 18 | −14900.53554 | 5.7040 6.9540 | 0.079 | 0.0243 |
| Our DFT code | r2scan+rvv10 (spin) | 500 | Li1Cr3O8 | 11.370 | 82 | −14900.58469 | 5.7134 6.8874 | 0.037 | 0.0249 |

Its other runs
| Program | Run | Functional | Cutoff or basis | Atoms | k-mesh | Charge | Energy (eV) | Levels round the gap (eV) |
| --- | --- | --- | --- | --- | --- | --- | --- | --- |
| VASP | supercell | pbesol | 300 eV | 68 | one point |  | −557.34387 | 3.216 3.315 3.992 4.082 |
| VASP | supercell | pbesol | 300 eV | 67 | one point | +2 | −556.82803 | 3.035 3.149 3.853 3.882 |
| VASP | supercell | pbesol | 300 eV | 67 | one point | +2 | −557.34426 | 3.092 3.166 3.657 3.771 |
| VASP | supercell | pbesol | 300 eV | 67 | one point | +2 | −556.91782 | 2.931 3.170 3.704 3.738 |
| VASP | supercell | pbesol | 300 eV | 67 | one point |  | −548.76928 | 3.261 3.893 4.036 4.059 |
| VASP | supercell | pbesol | 300 eV | 67 | one point | +2 | −556.27866 | 3.032 3.206 3.579 3.842 |
| VASP | supercell | pbesol | 300 eV | 67 | one point |  | −549.68499 | 3.258 3.945 3.974 4.046 |
| VASP | supercell | pbesol | 300 eV | 67 | one point | +1 | −553.72544 | 3.202 3.585 3.826 3.937; 3.132 3.198 3.932 3.973 |
| VASP | supercell | pbesol | 300 eV | 67 | one point | +1 | −553.72917 | 3.204 3.560 3.812 3.935; 3.130 3.201 3.927 3.966 |
| VASP | supercell | r2scan+rvv10 | 420 eV | 68 | one point |  | −934.83475 | 2.873 2.962 3.700 3.774 |
| VASP | supercell | r2scan+rvv10 | 420 eV | 67 | one point | +2 | −933.22008 | 2.746 2.835 3.385 3.478 |
| VASP | supercell | r2scan+rvv10 | 420 eV | 67 | one point |  | −926.19241 | 2.914 3.627 3.684 3.762 |
| VASP | supercell | r2scan+rvv10 | 420 eV | 67 | one point | +1 | −930.14907 | 2.842 2.901 3.434 3.571; 2.594 2.835 3.659 3.689 |
| VASP | supercell | pbesol | 300 eV | 68 | one point |  | −557.34284 | 3.211 3.307 3.992 4.082 |
